# A shear to the peak of the stress for F1-1: Lu6GeAu

Its self-consistent runs, the preliminary ones and those for corrections included. Energies and band edges depend on the cutoff and k-points, and different programs and functionals share no zero
| Program | Functional | Cutoff (eV) | Cell | Å³/atom | k-points | Energy (eV) | Pressure (GPa) | Largest force (eV/Å) |
| --- | --- | --- | --- | --- | --- | --- | --- | --- |
| Our DFT code | r2scan+rvv10 | 500 | Lu24Au4Ge4 | 25.456 | 16 | −423646.01067 | −0.003 | 0.0066 |
| Our DFT code | r2scan+rvv10 | 500 | Lu24Au4Ge4 | 25.456 | 30 | −423646.00811 | −0.001 | 0.0124 |
| Our DFT code | r2scan+rvv10 | 500 | Lu24Au4Ge4 | 25.456 | 30 | −423645.99897 | 0.006 | 0.0007 |
| Our DFT code | r2scan+rvv10 | 500 | Lu24Au4Ge4 | 25.711 | 30 | −423645.97356 | −0.612 | 0.0025 |
| Our DFT code | r2scan+rvv10 | 500 | Lu24Au4Ge4 | 25.711 | 30 | −423645.97554 | −0.591 | 0.0007 |
| Our DFT code | r2scan+rvv10 | 500 | Lu24Au4Ge4 | 25.711 | 30 | −423645.97155 | −0.645 | 0.0004 |
| Our DFT code | r2scan+rvv10 | 500 | Lu24Au4Ge4 | 25.458 | 30 | −423645.99897 | 0.000 | 0.0020 |
| Our DFT code | r2scan+rvv10 | 500 | Lu24Au4Ge4 | 25.465 | 30 | −423645.85923 | 0.078 | 0.0004 |
| Our DFT code | r2scan+rvv10 | 500 | Lu24Au4Ge4 | 25.500 | 30 | −423645.85999 | −0.006 | 0.0009 |
| Our DFT code | r2scan+rvv10 | 500 | Lu24Au4Ge4 | 25.498 | 30 | −423645.86012 | −0.002 | 0.0006 |
| Our DFT code | r2scan+rvv10 | 500 | Lu24Au4Ge4 | 25.550 | 30 | −423645.42830 | 0.137 | 0.0006 |
| Our DFT code | r2scan+rvv10 | 500 | Lu24Au4Ge4 | 25.599 | 30 | −423645.43923 | 0.016 | 0.0011 |
| Our DFT code | r2scan+rvv10 | 500 | Lu24Au4Ge4 | 25.609 | 30 | −423645.44194 | −0.002 | 0.0018 |
| Our DFT code | r2scan+rvv10 | 500 | Lu24Au4Ge4 | 25.716 | 30 | −423644.84318 | 0.066 | 0.0013 |
| Our DFT code | r2scan+rvv10 | 500 | Lu24Au4Ge4 | 25.734 | 30 | −423644.87230 | −0.003 | 0.0024 |
| Our DFT code | r2scan+rvv10 | 500 | Lu24Au4Ge4 | 25.736 | 30 | −423644.86916 | 0.000 | 0.0014 |
| Our DFT code | r2scan+rvv10 | 500 | Lu24Au4Ge4 | 25.851 | 30 | −423644.12858 | −0.142 | 0.0021 |
| Our DFT code | r2scan+rvv10 | 500 | Lu24Au4Ge4 | 25.794 | 30 | −423644.10868 | 0.044 | 0.0006 |
| Our DFT code | r2scan+rvv10 | 500 | Lu24Au4Ge4 | 25.808 | 30 | −423644.11009 | 0.006 | 0.0007 |
| Our DFT code | r2scan+rvv10 | 500 | Lu24Au4Ge4 | 25.878 | 30 | −423643.21392 | −0.185 | 0.0044 |
| Our DFT code | r2scan+rvv10 | 500 | Lu24Au4Ge4 | 25.782 | 30 | −423643.20575 | −0.146 | 0.0049 |
| Our DFT code | r2scan+rvv10 | 500 | Lu24Au4Ge4 | 25.598 | 30 | −423643.70123 | −0.387 | 0.0097 |
| Our DFT code | r2scan+rvv10 | 500 | Lu24Au4Ge4 | 25.444 | 30 | −423643.75873 | −0.081 | 0.0021 |
| Our DFT code | r2scan+rvv10 | 500 | Lu24Au4Ge4 | 25.371 | 30 | −423644.05039 | −0.035 | 0.0029 |
| Our DFT code | r2scan+rvv10 | 500 | Lu24Au4Ge4 | 25.254 | 30 | −423644.05718 | 0.054 | 0.0035 |
| Our DFT code | r2scan+rvv10 | 500 | Lu24Au4Ge4 | 25.314 | 30 | −423644.09771 | −0.030 | 0.0063 |
| Our DFT code | r2scan+rvv10 | 500 | Lu24Au4Ge4 | 25.302 | 30 | −423644.09790 | 0.004 | 0.0075 |
| Our DFT code | r2scan+rvv10 | 500 | Lu24Au4Ge4 | 25.772 | 30 | −423644.51379 | 0.016 | 0.0012 |
| Our DFT code | r2scan+rvv10 | 500 | Lu24Au4Ge4 | 25.781 | 30 | −423644.51722 | −0.005 | 0.0010 |
| Our DFT code | r2scan+rvv10 | 500 | Lu24Au4Ge4 | 25.843 | 30 | −423643.66733 | −0.043 | 0.0056 |
| Our DFT code | r2scan+rvv10 | 500 | Lu24Au4Ge4 | 25.821 | 30 | −423643.65642 | 0.014 | 0.0099 |
| Our DFT code | r2scan+rvv10 | 500 | Lu24Au4Ge4 | 25.815 | 30 | −423643.88654 | 0.014 | 0.0102 |
| Our DFT code | r2scan+rvv10 | 500 | Lu24Au4Ge4 | 25.826 | 30 | −423643.42643 | −0.035 | 0.0041 |
| Our DFT code | r2scan+rvv10 | 500 | Lu24Au4Ge4 | 25.812 | 30 | −423643.42037 | −0.015 | 0.0031 |
